# Local structure and the atoms' vibrations: RbVPo3, polymorph S4

The nominal charges in RbVPo3 are Rb +1, V +5 and Po -2.

Local structure and the atoms' vibrations of polymorph S4: near contacts, from PET-MAD's harmonic phonons
| Pair | Contacts in the primitive cell | Mean length (Å) | Static variance (Å²) | Thermal σ² at 20 K (Å²) | At 300 K | Range of lengths (Å) | Range of σ² at 300 K |
| --- | --- | --- | --- | --- | --- | --- | --- |
| V–V from 2.55 Å | 1 | 2.548 | 0.0000 | 0.0034 | 0.0101 | 2.548 to 2.548 | 0.0101 to 0.0101 |
| V–V from 2.96 Å | 2 | 3.014 | 0.0032 | 0.0035 | 0.0112 | 2.958 to 3.071 | 0.0112 to 0.0113 |
| V–V from 3.40 Å | 1 | 3.403 | 0.0000 | 0.0043 | 0.0192 | 3.403 to 3.403 | 0.0192 to 0.0192 |
| Rb–V from 4.46 Å | 27 | 4.870 | 0.0663 | 0.0077 | 0.0649 | 4.463 to 5.404 | 0.0367 to 0.2634 |
| Rb–V from 5.64 Å | 1 | 5.644 | 0.0000 | 0.0073 | 0.0596 | 5.644 to 5.644 | 0.0596 to 0.0596 |
| V–Po | 26 | 2.743 | 0.0288 | 0.0022 | 0.0071 | 2.541 to 3.060 | 0.0028 to 0.0152 |
| Rb–Po | 53 | 4.037 | 0.0340 | 0.0070 | 0.0659 | 3.754 to 4.736 | 0.0271 to 0.4233 |
| Po–Po from 3.03 Å | 4 | 3.171 | 0.0121 | 0.0022 | 0.0144 | 3.033 to 3.323 | 0.0083 to 0.0212 |
| Po–Po from 3.53 Å | 1 | 3.528 | 0.0000 | 0.0038 | 0.0352 | 3.528 to 3.528 | 0.0352 to 0.0352 |

The atoms' vibrations in S4, where β is the reduced partition function ratio for a nominal isotope one unit heavier than the element's mean mass
| Element | Kinetic energy at 300 K (meV) | Mean force constant (N/m) | 1000 ln β per mass unit at 300 K | At 600 K |
| --- | --- | --- | --- | --- |
| V | 42.48 | 153 | 2.76 | 0.70 |
| Rb | 39.00 | 15 | 0.10 | 0.02 |
| Po | 39.26 | 80 | not calculated | not calculated |

Limits and warnings
The motion is harmonic, so the peaks are symmetric. These values have no error bar of their own. In a shaken cell the potential's harmonic forces are 0.98 times r²SCAN+rVV10's, and σ² goes as the inverse square root of that ratio when cold and as its inverse when hot.
For these phonons DFT's structure of S4 was relaxed afresh in PET-MAD, which changed it by 3.2% in volume and up to 0.32 Å in an atom's place. The phonons are those of the result, which can differ from the search's structure too.
In S4 49% of the rms force at 600 K isn't harmonic, so its values at that temperature and above are rough.
For Rb in S4 47% of the rms force isn't harmonic at 300 K, so that element's motion is rough from there.
No separate long-range electric term is added to the phonons, so the splitting of longitudinal from transverse optical modes is missing at Γ and rough near it.
The Rb–Po shell has no clear end, as the next distance after 4.736 Å is 4.921 Å.
No neutron scattering length is tabulated for Po in pymatgen, so no G(r) is given for neutrons.

Potential
The potential here is PET-MAD (pet-mad-s v1.6.0), an open one that learned r²SCAN and covers these elements. It has no spin–orbit coupling, and no bar covers that. Po is given a mass of 208.98, and the heat and damage of radioactive decay are left out.

Wall time and hardware
The phonons and the pair distributions, in PET-MAD, for S4 (25 atoms in the cell): 264 s on 60 CPU cores, of which the potential used 32.
